# Phonons of CsCl in DFT: Cs8Na8LiGaCuAgCl20

Calculated with VASP (r²SCAN+rVV10) and phonopy.

## The displacements

| Run | Atom | Displacement (Å) | Energy above the undisplaced cell (meV) | Restoring force over displacement (eV/Å²) | Electronic steps |
| --- | --- | --- | --- | --- | --- |
| 1 | Cl 1 | 0.0082 0.0163 −0.0082 | 0.40 | 1.873 | 11 |
| 2 | Cs 15 | 0.0082 0.0163 −0.0082 | 0.39 | 1.889 | 11 |
| 3 | Cl 1 | −0.0082 −0.0163 0.0082 | 0.40 | 1.872 | 11 |
| 4 | Cs 15 | −0.0082 −0.0163 0.0082 | 0.39 | 1.892 | 11 |

## The run that the report quotes

```
DAV:   5    -0.512618872989E+03   -0.38578E-03   -0.20322E-03   312   0.984E-02    0.958E-02
DAV:   6    -0.512618745262E+03    0.12773E-03   -0.63118E-04   328   0.460E-02    0.547E-02
DAV:   7    -0.512618757958E+03   -0.12695E-04   -0.68887E-05   368   0.179E-02    0.299E-02
DAV:   8    -0.512618763057E+03   -0.50998E-05   -0.11566E-06   208   0.418E-03    0.822E-03
DAV:   9    -0.512618759577E+03    0.34803E-05   -0.36543E-07   168   0.272E-03    0.178E-03
DAV:  10    -0.512618758037E+03    0.15405E-05   -0.11757E-07   152   0.170E-03    0.133E-03
DAV:  11    -0.512618757897E+03    0.13964E-06   -0.47508E-08   152   0.114E-03
   1 F= -.51261876E+03 E0= -.51261876E+03  d E =-.116408E-16
```

```
  FREE ENERGIE OF THE ION-ELECTRON SYSTEM (eV)
  ---------------------------------------------------
  free  energy   TOTEN  =      -512.61875790 eV

  energy  without entropy=     -512.61875790  energy(sigma->0) =     -512.61875790
 POSITION                                       TOTAL-FORCE (eV/Angst)
 -----------------------------------------------------------------------------------
     -6.13088      6.13088     -2.04363        -0.002023     -0.002735     -0.000901
     -2.04363      6.13088     -2.04363        -0.000712     -0.001191      0.000818
      2.04363      6.13088     -2.04363         0.000295      0.000052     -0.000372
     -2.04363     10.21814     -6.13088        -0.000165      0.001087     -0.000549
     -6.13088     10.21814     -2.04363         0.001143     -0.003012      0.002719
     -2.04363     10.21814     -2.04363        -0.003587     -0.003366      0.003212
     -2.04363      2.04363      2.04363         0.000743      0.000566     -0.000622
     -6.13088     14.30540     -2.04363         0.000653      0.001463      0.000083
     -6.13088      6.13088      2.04363        -0.003096     -0.003136      0.003546
     -2.04363      6.13088      2.04363         0.000511     -0.003013      0.001807
    -10.21814     10.21814      2.04363        -0.000650     -0.000706     -0.000285
     -6.13088     10.21814      2.04363        -0.000543     -0.002164      0.000037
     -2.04363     10.21814      2.04363        -0.001931     -0.002625     -0.000856
     -6.13088      6.13088      6.13088         0.000511      0.000972      0.000390
     -4.09542      8.15818      0.00816         0.015141      0.030799     -0.015931
     -0.00000      8.17451     -0.00000        -0.003502      0.001252     -0.000216
     -4.08726     12.26177     -4.08726        -0.001002     -0.002070      0.000807
     -4.08726      4.08726     -0.00000         0.000287     -0.007642     -0.000357
     -4.08726     12.26177      0.00000         0.000293     -0.007506     -0.000284
     -4.08726      4.08726      4.08726        -0.001034     -0.002147      0.000809
     -8.17451      8.17451     -0.00000        -0.003468      0.001226     -0.000304
     -8.17451      8.17451      4.08726        -0.000512     -0.000057      0.000221
     -4.08726      8.17451      4.08726         0.001245      0.001962      0.003541
     -8.17451     12.26177     -0.00000         0.000705      0.000557     -0.000365
     -4.08726      8.17451     -4.08726         0.001224      0.001867      0.003596
      0.00000      8.17451     -4.08726        -0.000487     -0.000072      0.000143
      0.00000      0.00000      0.00000        -0.000720     -0.000903     -0.000409
     -0.00000      4.08726      0.00000         0.000678      0.000543     -0.000276
 -----------------------------------------------------------------------------------
    total drift:                               -0.000013      0.000108      0.000011
```

## Frequencies at the wave vectors that the supercell holds, in THz

(0.071, −0.214, −0.357): 1.28 1.54 2.21 3.02 3.44 4.24

(−0.429, 0.286, 0.143): 1.45 1.76 2.13 3.14 3.58 4.02

(0.500, 0.500, 0.500): 1.99 2.07 2.07 3.82 3.98 3.98

Further known sources of error: the mesh of k-points or wave vectors.
